# A search under pressure: Cs3ReS3F

DFT here is VASP in r²SCAN+rVV10.

S921 at 5 GPa, as DFT relaxed it:
P21/m; a 5.856, b 10.500, c 12.607, α 90.0, β 92.0, γ 90.0
Cs 2e 0.536 0.250 0.936
Cs 2e 0.011 0.250 0.559
Cs 4f 0.480 0.568 0.369
Cs 4f 0.041 0.429 0.873
Re 2e 0.298 0.750 0.752
Re 2e 0.247 0.250 0.249
S 4f 0.535 0.907 0.842
S 4f 0.021 0.902 0.669
S 2e 0.511 0.750 0.596
S 2e 0.968 0.250 0.104
F 2e 0.724 0.750 0.252
F 2e 0.221 0.750 0.250
Cs has 6 or 7 S/F at 2.77–3.79 Å; Re has 6 S at 2.37–2.48 Å; Re–Re contacts of 2.67 Å.

VASP's OSZICAR for S921 at 5 GPa, and the stress from its OUTCAR, to which the script adds a correction for the finite basis (the Pulay stress):
       N       E                     dE             d eps       ncg     rms          rms(c)
DAV:   1    -0.680380733416E+03   -0.68038E+03   -0.13288E-05  7530   0.152E-02    0.174E-02
DAV:   2    -0.680380733555E+03   -0.13896E-06   -0.24160E-06  6960   0.977E-03    0.219E-02
DAV:   3    -0.680380733520E+03    0.35583E-07   -0.10594E-06  7335   0.559E-03    0.290E-02
DAV:   4    -0.680380734366E+03   -0.84572E-06   -0.62317E-07  6975   0.530E-03    0.215E-02
DAV:   5    -0.680380734657E+03   -0.29191E-06   -0.39252E-07  7065   0.305E-03
   1 F= -.68038073E+03 E0= -.68038073E+03  d E =-.142810E-18  mag=     8.0000
  in kB      48.97047    48.04849    48.03694     0.00000     0.00000     0.13623
  external pressure =       48.35 kB  Pullay stress =        0.00 kB

S928 at 5 GPa, as DFT relaxed it:
Imm2; a 5.835, b 10.524, c 12.629, α 90.0, β 90.0, γ 90.0
Cs 4d 0.000 0.320 0.881
Cs 2b 0.000 0.500 0.189
Cs 4d 0.500 0.319 0.121
Cs 2a 0.500 0.500 0.810
Re 4c 0.772 0.500 0.499
S 2b 0.000 0.500 0.654
S 2a 0.500 0.500 0.353
S 4d 0.000 0.849 0.083
S 4d 0.500 0.159 0.911
F 4c 0.749 0.500 0.001
Cs has 6 to 8 S/F at 2.79–3.82 Å; Re has 6 S at 2.37–2.48 Å; Re–Re contacts of 2.66 Å.

VASP's OSZICAR for S928 at 5 GPa, and the stress from its OUTCAR, to which the script adds a correction for the finite basis (the Pulay stress):
       N       E                     dE             d eps       ncg     rms          rms(c)
DAV:   1     0.187680791864E+04    0.18768E+04   -0.59677E+04  5840   0.159E+03
DAV:   2    -0.421173688198E+02   -0.19189E+04   -0.18586E+04  8656   0.541E+02
DAV:   3    -0.380919620867E+03   -0.33880E+03   -0.33324E+03  8944   0.271E+02
DAV:   4    -0.398386494854E+03   -0.17467E+02   -0.16830E+02  9040   0.658E+01
DAV:   5    -0.399084253279E+03   -0.69776E+00   -0.68635E+00  9096   0.130E+01
DAV:   6    -0.399122845316E+03   -0.38592E-01   -0.38231E-01  9016   0.267E+00    0.792E+01
DAV:   7    -0.342935695100E+03    0.56187E+02   -0.17308E+01  7472   0.167E+01    0.529E+01
DAV:   8    -0.340510963113E+03    0.24247E+01   -0.11326E+01  8584   0.202E+01    0.412E+01
DAV:   9    -0.340366107651E+03    0.14486E+00   -0.88536E+00  8760   0.174E+01    0.359E+01
DAV:  10    -0.340666724354E+03   -0.30062E+00   -0.16303E+00  7496   0.524E+00    0.410E+01
DAV:  11    -0.340388407343E+03    0.27832E+00   -0.12352E+00  7280   0.530E+00    0.180E+01
DAV:  12    -0.340266069136E+03    0.12234E+00   -0.48391E-01  8792   0.484E+00    0.103E+01
DAV:  13    -0.340230078659E+03    0.35990E-01   -0.12019E-01  8712   0.181E+00    0.785E+00
DAV:  14    -0.340201152275E+03    0.28926E-01   -0.72041E-02  8400   0.153E+00    0.237E+00
DAV:  15    -0.340196038757E+03    0.51135E-02   -0.29436E-02  7544   0.625E-01    0.215E+00
DAV:  16    -0.340196423283E+03   -0.38453E-03   -0.27037E-03  8680   0.320E-01    0.141E+00
DAV:  17    -0.340195772584E+03    0.65070E-03   -0.29787E-03  8576   0.352E-01    0.147E+00
DAV:  18    -0.340195741905E+03    0.30679E-04   -0.10169E-03  8680   0.205E-01    0.193E+00
DAV:  19    -0.340195790920E+03   -0.49015E-04   -0.26993E-04  8520   0.897E-02    0.206E+00
DAV:  20    -0.340195773628E+03    0.17292E-04   -0.14805E-04  6384   0.507E-02    0.243E+00
DAV:  21    -0.340195793604E+03   -0.19975E-04   -0.50296E-05  6032   0.404E-02    0.266E+00
DAV:  22    -0.340195889042E+03   -0.95438E-04   -0.87799E-04  7208   0.137E-01    0.165E+00
DAV:  23    -0.340195671996E+03    0.21705E-03   -0.99621E-04  7600   0.204E-01    0.407E-01
DAV:  24    -0.340195663055E+03    0.89403E-05   -0.24748E-04  8952   0.844E-02    0.919E-02
DAV:  25    -0.340195663110E+03   -0.54360E-07   -0.11010E-05  4640   0.146E-02
   1 F= -.34019566E+03 E0= -.34019566E+03  d E =-.766513E-14  mag=     4.0000
  in kB      48.57950    48.46250    48.43436     0.00000    -0.00000    -0.00000
  external pressure =       48.49 kB  Pullay stress =        0.00 kB

S3 at 5 GPa, as DFT relaxed it:
Cm; a 14.412, b 7.482, c 7.907, α 90.0, β 103.0, γ 90.0
Cs 2a 0.617 0.000 0.525
Cs 2a 0.610 0.500 0.460
Cs 2a 0.823 0.000 0.915
Cs 2a 0.760 0.500 0.909
Cs 2a 0.858 0.500 0.494
Cs 2a 0.865 0.000 0.480
Re 4b 0.555 0.155 0.048
S 4b 0.950 0.280 0.199
S 4b 0.699 0.222 0.189
S 4b 0.518 0.746 0.781
F 4b 0.757 0.250 0.637
Cs has 8 S/F at 2.75–3.87 Å; Re has 3 S at 2.18–2.19 Å; Re–Re contacts of 2.33 Å.

VASP's OSZICAR for S3 at 5 GPa, and the stress from its OUTCAR, to which the script adds a correction for the finite basis (the Pulay stress):
       N       E                     dE             d eps       ncg     rms          rms(c)
DAV:   1    -0.341167199656E+03   -0.34117E+03   -0.44416E+00  3384   0.100E+01    0.240E+01
DAV:   2    -0.341141423256E+03    0.25776E-01   -0.25453E-01  4560   0.377E+00    0.208E+01
DAV:   3    -0.341199269878E+03   -0.57847E-01   -0.30220E-01  4136   0.292E+00    0.949E+00
DAV:   4    -0.341172374416E+03    0.26895E-01   -0.30754E-01  4360   0.291E+00    0.284E+00
DAV:   5    -0.341130547667E+03    0.41827E-01   -0.73390E-02  3760   0.140E+00    0.139E+00
DAV:   6    -0.341132545340E+03   -0.19977E-02   -0.22790E-02  4368   0.835E-01    0.464E-01
DAV:   7    -0.341132473398E+03    0.71941E-04   -0.12292E-03  3968   0.170E-01    0.176E-01
DAV:   8    -0.341132453861E+03    0.19538E-04   -0.15975E-04  4072   0.790E-02    0.866E-02
DAV:   9    -0.341132445092E+03    0.87690E-05   -0.66840E-05  3832   0.508E-02    0.204E-02
DAV:  10    -0.341132444320E+03    0.77154E-06   -0.80958E-06  2376   0.150E-02
   1 F= -.34113244E+03 E0= -.34113244E+03  d E =-.544509E-16
  in kB      48.90556    48.96207    49.33578     0.00000     0.00000    -0.03770
  external pressure =       49.07 kB  Pullay stress =        0.00 kB

CsF at 5 GPa, as DFT relaxed it:
Pm-3m; a 3.475, b 3.475, c 3.475, α 90.0, β 90.0, γ 90.0
Cs 1b 0.500 0.500 0.500
F 1a 0.000 0.000 0.000
Cs has 8 F at 3.01 Å.

VASP's OSZICAR for CsF at 5 GPa, and the stress from its OUTCAR, to which the script adds a correction for the finite basis (the Pulay stress):
       N       E                     dE             d eps       ncg     rms          rms(c)
DAV:   1    -0.347182539821E+02   -0.34718E+02   -0.36846E-01  1280   0.270E+00    0.135E+00
DAV:   2    -0.347177919914E+02    0.46199E-03   -0.13461E-02  1872   0.786E-01    0.889E-01
DAV:   3    -0.347179612691E+02   -0.16928E-03   -0.45773E-04  1296   0.102E-01    0.470E-01
DAV:   4    -0.347180430612E+02   -0.81792E-04   -0.12856E-04  1616   0.511E-02    0.980E-02
DAV:   5    -0.347180378710E+02    0.51902E-05   -0.12626E-05  1552   0.214E-02    0.308E-02
DAV:   6    -0.347180367951E+02    0.10759E-05   -0.23260E-06  1632   0.104E-02    0.381E-03
DAV:   7    -0.347180372148E+02   -0.41969E-06   -0.76708E-08  1040   0.190E-03
   1 F= -.34718037E+02 E0= -.34718037E+02  d E =-.332928E-32
  in kB      48.11754    48.11754    48.11754    -0.00000    -0.00000     0.00000
  external pressure =       48.12 kB  Pullay stress =        0.00 kB

Cs2Re3S6 at 5 GPa, as DFT relaxed it:
C2/c; a 16.902, b 9.528, c 11.880, α 90.0, β 91.4, γ 90.0
Cs 4e 0.000 0.612 0.250
Cs 8f 0.609 0.240 0.024
Cs 4e 0.000 0.222 0.250
Re 8f 0.844 0.154 0.523
Re 8f 0.710 0.829 0.129
Re 8f 0.789 0.603 0.085
S 8f 0.835 0.906 0.828
S 8f 0.666 0.280 0.284
S 8f 0.737 0.455 0.934
S 8f 0.657 0.083 0.800
S 8f 0.911 0.626 0.980
S 8f 0.969 0.965 0.071
Cs has 8 S at 3.18–3.89 Å; Re has 5 S at 2.36–2.46 Å; S–S contacts of 2.13 Å; Re–Re contacts of 2.59–2.62 Å.

VASP's OSZICAR for Cs2Re3S6 at 5 GPa, and the stress from its OUTCAR, to which the script adds a correction for the finite basis (the Pulay stress):
       N       E                     dE             d eps       ncg     rms          rms(c)
DAV:   1    -0.108548567496E+04   -0.10855E+04   -0.14564E+01  4336   0.125E+01    0.498E+01
DAV:   2    -0.108460395413E+04    0.88172E+00   -0.21114E+00  5128   0.509E+00    0.540E+01
DAV:   3    -0.108504194781E+04   -0.43799E+00   -0.11316E+00  4760   0.238E+00    0.644E+01
DAV:   4    -0.108792080297E+04   -0.28789E+01   -0.34285E+00  4400   0.558E+00    0.177E+01
DAV:   5    -0.108420141124E+04    0.37194E+01   -0.35285E+00  4464   0.619E+00    0.104E+01
DAV:   6    -0.108458321928E+04   -0.38181E+00   -0.15775E+00  4832   0.227E+00    0.771E+00
DAV:   7    -0.108458994704E+04   -0.67278E-02   -0.12807E-01  5808   0.657E-01    0.628E+00
DAV:   8    -0.108460302566E+04   -0.13079E-01   -0.14953E-02  4680   0.422E-01    0.232E+00
DAV:   9    -0.108457878191E+04    0.24244E-01   -0.20345E-02  4576   0.457E-01    0.145E+00
DAV:  10    -0.108457713441E+04    0.16475E-02   -0.16116E-02  5280   0.267E-01    0.115E+00
DAV:  11    -0.108457553827E+04    0.15961E-02   -0.29079E-03  5016   0.151E-01    0.122E+00
DAV:  12    -0.108457555378E+04   -0.15509E-04   -0.77123E-04  4856   0.700E-02    0.842E-01
DAV:  13    -0.108457559748E+04   -0.43695E-04   -0.28569E-04  4864   0.409E-02    0.865E-01
DAV:  14    -0.108457551265E+04    0.84832E-04   -0.92079E-05  4192   0.279E-02    0.674E-01
DAV:  15    -0.108457524650E+04    0.26614E-03   -0.35589E-04  4304   0.527E-02    0.509E-01
DAV:  16    -0.108457524419E+04    0.23138E-05   -0.49564E-05  3584   0.190E-02
   1 F= -.10845752E+04 E0= -.10845752E+04  d E =-.539242E-17
  in kB      49.19015    49.18052    47.68737     0.00000     0.00000     0.61090
  external pressure =       48.69 kB  Pullay stress =        0.00 kB

Cs2S at 5 GPa, as DFT relaxed it:
Pnma; a 7.145, b 5.379, c 9.872, α 90.0, β 90.0, γ 90.0
Cs 4c 0.474 0.750 0.292
Cs 4c 0.314 0.750 0.927
S 4c 0.282 0.750 0.600
Cs has 5 S at 3.24–3.81 Å.

VASP's OSZICAR for Cs2S at 5 GPa, and the stress from its OUTCAR, to which the script adds a correction for the finite basis (the Pulay stress):
       N       E                     dE             d eps       ncg     rms          rms(c)
DAV:   1    -0.255530268793E+03   -0.25553E+03   -0.32812E+00  1672   0.747E+00    0.594E+00
DAV:   2    -0.255514272743E+03    0.15996E-01   -0.11106E-01  2304   0.191E+00    0.336E+00
DAV:   3    -0.255508204322E+03    0.60684E-02   -0.77336E-02  1948   0.809E-01    0.930E-01
DAV:   4    -0.255508004031E+03    0.20029E-03   -0.22517E-02  1864   0.515E-01    0.564E-01
DAV:   5    -0.255507976029E+03    0.28002E-04   -0.19196E-03  1944   0.173E-01    0.198E-01
DAV:   6    -0.255507614140E+03    0.36189E-03   -0.96381E-04  1976   0.967E-02    0.823E-02
DAV:   7    -0.255507650082E+03   -0.35942E-04   -0.26562E-04  2172   0.478E-02    0.409E-02
DAV:   8    -0.255507641693E+03    0.83888E-05   -0.19212E-05  1624   0.144E-02    0.168E-02
DAV:   9    -0.255507641975E+03   -0.28109E-06   -0.71806E-06  1304   0.933E-03
   1 F= -.25550764E+03 E0= -.25550764E+03  d E =-.484602E-11
  in kB      49.47642    50.06137    49.65723    -0.00000     0.00000     0.00000
  external pressure =       49.73 kB  Pullay stress =        0.00 kB

CsS at 5 GPa, as DFT relaxed it:
Pbam; a 5.407, b 10.377, c 4.062, α 90.0, β 90.0, γ 90.0
Cs 4h 0.852 0.855 0.500
S 4g 0.381 0.920 0.000
Cs has 8 S at 3.32–3.57 Å; S–S contacts of 2.10 Å.

VASP's OSZICAR for CsS at 5 GPa, and the stress from its OUTCAR, to which the script adds a correction for the finite basis (the Pulay stress):
       N       E                     dE             d eps       ncg     rms          rms(c)
DAV:   1    -0.145024150992E+03   -0.14502E+03   -0.20875E+00  2200   0.736E+00    0.320E+00
DAV:   2    -0.145023939266E+03    0.21173E-03   -0.53370E-02  3264   0.163E+00    0.212E+00
DAV:   3    -0.145023291555E+03    0.64771E-03   -0.19771E-02  2344   0.634E-01    0.547E-01
DAV:   4    -0.145023078046E+03    0.21351E-03   -0.37344E-03  2600   0.308E-01    0.359E-01
DAV:   5    -0.145023220495E+03   -0.14245E-03   -0.80197E-04  2536   0.125E-01    0.144E-01
DAV:   6    -0.145023118844E+03    0.10165E-03   -0.30096E-04  2464   0.811E-02    0.752E-02
DAV:   7    -0.145023124045E+03   -0.52011E-05   -0.43232E-05  2864   0.264E-02    0.260E-02
DAV:   8    -0.145023123184E+03    0.86042E-06   -0.37721E-06  1984   0.957E-03
   1 F= -.14502312E+03 E0= -.14502312E+03  d E =-.276637E-24
  in kB      49.84098    49.78937    49.11447    -0.00000     0.00000     0.00000
  external pressure =       49.58 kB  Pullay stress =        0.00 kB
